# Thermal expansion and heat capacity: CsRbZn3AuH9, polymorph S148

The nominal charges in CsRbZn3AuH9 are Cs +1, Rb +1, Zn +2, Au +1 and H -1.

The phonons here are calculated in the learned interatomic potential that was used for the structure search.

## Polymorph S148

The structure (P1, 30 atoms) was taken from DFT and relaxed again in the learned potential, since phonons need a structure at rest in the forces that are used. Its volume went from 16.438 to 16.446 Å³ per atom, a change of 0.0%, and the furthest that an atom moved within the cell was 0.301 Å. The conventional cell is then a = 7.240, b = 7.798 and c = 9.126 Å, with α = 86.5°, β = 73.7° and γ = 87.3°.

The force constants come from moving each of the 30 atoms of the primitive cell by ±0.02 Å along three axes, in a supercell of 360 atoms whose shortest repeat is 18.7 Å. On a mesh of 10×8×8 wave vectors, which avoids Γ, the frequencies reach 129.77 THz and average 18.31 THz. As interpolated, the lowest is imaginary, at 0.29i THz, and the 0.07% of the modes that are imaginary or under 0.1 THz are left out of every sum.

The softest interpolated modes were calculated again in supercells that hold their wave vectors, which are given in the conventional cell's reciprocal axes.

| q | Atoms in the supercell | Lowest mode as interpolated (THz) | Calculated directly (THz) |
| --- | --- | --- | --- |
| (1/2, 0, 1/2) | 60 | 0.27i | 0.27i |

The harmonic modes give the following.

| T (K) | Heat capacity at a fixed cell (J/(K mol of atoms)) | Vibrational entropy (J/(K mol of atoms)) |
| --- | --- | --- |
| 50 | 6.20 | 4.88 |
| 100 | 9.81 | 10.41 |
| 150 | 12.17 | 14.86 |
| 200 | 13.97 | 18.61 |
| 250 | 15.38 | 21.89 |
| 300 | 16.52 | 24.80 |
| 350 | 17.46 | 27.42 |
| 400 | 18.26 | 29.80 |
| 450 | 18.94 | 31.99 |
| 500 | 19.53 | 34.02 |
| 600 | 20.47 | 37.67 |
| 700 | 21.18 | 40.88 |
| 800 | 21.72 | 43.74 |
| 900 | 22.15 | 46.33 |
| 1000 | 22.49 | 48.68 |

As a test, six supercells were drawn from the harmonic phonons' own distribution of displacements, with zero-point motion. This is the rms force that the harmonic constants miss in them, as a share of the whole, at the first of 100, 300 and 600 K where it passes 40%. A large share need not shift an element's mean frequency much.

| T (K) | All atoms of S148 | H | Zn | Rb | Cs | Au |
| --- | --- | --- | --- | --- | --- | --- |
| 100 | 88% | 93% | 42% | 70% | 54% | 53% |

Polymorph S148's thermal expansion couldn't be calculated. To first order, warming to 300 K would strain it by 0.9% in the mean and 3.2% along one direction, and that theory is used only up to 1.7% and 3%. On the 10×8×8 mesh that gives the expansion, which can miss softer modes between its points, its lowest interpolated branch reaches 0.29i THz, and so soft a branch can make the strains from warming far too large. For these phonons DFT's structure of S148 was relaxed afresh in the learned potential, which changed it by 0.0% in volume and up to 0.30 Å in an atom's place. The phonons are those of the result, which can differ from the search's structure too. With the force constants interpolated between the supercell's own wave vectors, S148 has imaginary modes down to 0.29i THz, which are left out of any sum that meets them. At q = (1/2, 0, 1/2) in the conventional cell's reciprocal axes, interpolation gives 0.27i THz, and a supercell that holds that wave vector gives 0.27i THz. So the potential has a weak instability there, and values that hang on the lowest modes are unsure. In S148 88% of the rms force at 100 K isn't harmonic, so its values at that temperature and above are rough. No separate long-range electric term is added to the phonons, so the splitting of longitudinal from transverse optical modes is missing at Γ and rough near it. Values above room temperature assume that the phase survives.
